# More states and competing phases in DFT: MgTiH2N

DFT here is VASP in r²SCAN+rVV10.

S3, as DFT relaxed it:
R3m; a 3.018, b 3.018, c 34.208, α 90.0, β 90.0, γ 120.0
Mg 3a 0.000 0.000 0.119
Mg 3a 0.333 0.667 0.007
Ti 3a 0.333 0.667 0.191
Ti 3a 0.667 0.333 0.261
H 3a 0.333 0.667 0.282
H 3a 0.667 0.333 0.315
H 3a 0.667 0.333 0.030
H 3a 0.333 0.667 0.090
N 3a 0.000 0.000 0.225
N 3a 0.667 0.333 0.157
Mg has 6 H/N at 1.91–2.17 Å; Ti has 6 or 7 H/N at 1.85–2.13 Å; Ti–Ti contacts of 2.96–3.02 Å.

The relaxation of S3 on the coarser k-mesh, printed by the script:
step  energy/eV  volume/Å³  force/(eV/Å)  pressure/GPa  cycles
   1  -78.78703     90.057        0.1353         0.297      10
   2  -78.78185      88.26        0.1393         1.213      10
   3  -78.78873     89.956        0.0191        -0.028      11

VASP's OSZICAR for S3, on the final 13×13×3 k-mesh:
       N       E                     dE             d eps       ncg     rms          rms(c)
DAV:   1    -0.790934894517E+02   -0.79093E+02   -0.23038E+00 16432   0.227E+01    0.302E+00
DAV:   2    -0.788720766433E+02    0.22141E+00   -0.16440E+00 19480   0.195E+01    0.205E+00
DAV:   3    -0.788251796194E+02    0.46897E-01   -0.11182E+00 17888   0.101E+01    0.125E+00
DAV:   4    -0.787928381573E+02    0.32341E-01   -0.18831E-01 17276   0.498E+00    0.306E-01
DAV:   5    -0.787898155385E+02    0.30226E-02   -0.19607E-02 19088   0.140E+00    0.135E-01
DAV:   6    -0.787899326222E+02   -0.11708E-03   -0.40193E-03 16264   0.464E-01    0.932E-02
DAV:   7    -0.787899148764E+02    0.17746E-04   -0.66878E-04 19192   0.311E-01    0.407E-02
DAV:   8    -0.787898877327E+02    0.27144E-04   -0.15978E-04 17016   0.110E-01    0.131E-02
DAV:   9    -0.787898913935E+02   -0.36608E-05   -0.27536E-05 13600   0.462E-02    0.544E-03
DAV:  10    -0.787898919309E+02   -0.53740E-06   -0.18826E-06  7616   0.253E-02
   1 F= -.78789892E+02 E0= -.78787807E+02  d E =-.416979E-02

S4, as DFT relaxed it:
Cm; a 5.225, b 9.051, c 11.497, α 90.0, β 98.7, γ 90.0
Mg 4b 0.779 0.333 0.339
Mg 4b 0.995 0.331 0.992
Mg 2a 0.763 0.000 0.289
Mg 2a 0.001 0.000 0.992
Ti 4b 0.091 0.166 0.776
Ti 4b 0.189 0.334 0.567
Ti 2a 0.188 0.000 0.567
Ti 2a 0.593 0.000 0.777
H 4b 0.003 0.169 0.501
H 4b 0.693 0.333 0.079
H 4b 0.646 0.155 0.403
H 4b 0.929 0.177 0.257
H 2a 0.697 0.000 0.090
H 2a 0.495 0.000 0.501
H 2a 0.110 0.000 0.403
H 2a 0.398 0.000 0.257
N 4b 0.292 0.334 0.880
N 4b 0.891 0.333 0.673
N 2a 0.295 0.000 0.880
N 2a 0.891 0.000 0.673
Mg has 6 or 7 H/N at 1.89–2.26 Å; Ti has 6 or 7 H/N at 1.87–2.13 Å; Ti–Ti contacts of 2.95–3.02 Å.

The relaxation of S4 on the coarser k-mesh, printed by the script:
step   energy/eV  volume/Å³  force/(eV/Å)  pressure/GPa  cycles
   1  -236.35208    268.437        0.1519         0.303      11
   2  -236.33253    263.771        0.1405         1.506      12
   3  -236.35972    268.749        0.0164        -0.063      13

VASP's OSZICAR for S4, on the final 8×7×3 k-mesh:
       N       E                     dE             d eps       ncg     rms          rms(c)
DAV:   1    -0.236725346581E+03   -0.23673E+03   -0.43763E+00 26856   0.190E+01    0.317E+00
DAV:   2    -0.236504311471E+03    0.22104E+00   -0.11269E+00 29728   0.152E+01    0.257E+00
DAV:   3    -0.236418094094E+03    0.86217E-01   -0.27668E-01 26528   0.106E+01    0.141E+00
DAV:   4    -0.236380080575E+03    0.38014E-01   -0.93183E-02 29368   0.329E+00    0.509E-01
DAV:   5    -0.236377960847E+03    0.21197E-02   -0.28747E-02 30136   0.144E+00    0.217E-01
DAV:   6    -0.236378292759E+03   -0.33191E-03   -0.86385E-03 27992   0.976E-01    0.178E-01
DAV:   7    -0.236377942997E+03    0.34976E-03   -0.12314E-03 29888   0.447E-01    0.827E-02
DAV:   8    -0.236377968875E+03   -0.25878E-04   -0.45136E-04 29720   0.193E-01    0.395E-02
DAV:   9    -0.236377966033E+03    0.28414E-05   -0.10084E-04 25600   0.151E-01    0.204E-02
DAV:  10    -0.236377958519E+03    0.75141E-05   -0.18472E-05 18384   0.772E-02
   1 F= -.23637796E+03 E0= -.23637168E+03  d E =-.125655E-01

S5, as DFT relaxed it:
P1; a 3.020, b 3.020, c 34.082, α 90.0, β 87.5, γ 60.0
Mg 0.951 0.185 0.984
Mg 0.688 0.817 0.876
Mg 0.170 0.077 0.653
Mg 0.915 0.703 0.541
Mg 0.063 0.629 0.318
Mg 0.803 0.258 0.206
Ti 0.789 0.767 0.725
Ti 0.409 0.457 0.795
Ti 0.682 0.320 0.390
Ti 0.301 0.010 0.461
Ti 0.570 0.875 0.056
Ti 0.189 0.565 0.126
H 0.728 0.798 0.816
H 0.372 0.475 0.850
H 0.006 0.158 0.899
H 0.637 0.842 0.955
H 0.620 0.350 0.482
H 0.265 0.028 0.515
H 0.566 0.378 0.564
H 0.857 0.733 0.623
H 0.508 0.906 0.148
H 0.454 0.933 0.229
H 0.153 0.583 0.181
H 0.749 0.286 0.289
N 0.099 0.112 0.759
N 0.479 0.422 0.690
N 0.992 0.665 0.425
N 0.371 0.975 0.356
N 0.880 0.220 0.090
N 0.259 0.531 0.022
Mg has 6 or 7 H/N at 1.91–2.17 Å; Ti has 6 or 7 H/N at 1.85–2.13 Å; Ti–Ti contacts of 2.95–3.02 Å.

The relaxation of S5 on the coarser k-mesh, printed by the script:
step   energy/eV  volume/Å³  force/(eV/Å)  pressure/GPa  cycles
   1  -236.34882    269.458        0.2533          0.27      37
   2  -236.34262    265.304        0.2384         0.961      14
   3  -236.35763    268.766        0.0148        -0.051      15

VASP's OSZICAR for S5, on the final 13×13×1 k-mesh:
       N       E                     dE             d eps       ncg     rms          rms(c)
DAV:   1    -0.452224303769E+03   -0.45222E+03   -0.60495E+01 30800   0.892E+01    0.733E+01
DAV:   2    -0.118588757895E+05   -0.11407E+05   -0.10633E+05 31962   0.892E+02    0.243E+02
DAV:   3    -0.185327333354E+04    0.10006E+05   -0.13931E+04 27032   0.145E+03    0.145E+02
DAV:   4    -0.507499239902E+03    0.13458E+04   -0.32298E+03 32102   0.704E+02    0.111E+02
DAV:   5     0.459517708403E+02    0.55345E+03   -0.34149E+03 32576   0.399E+02    0.623E+01
DAV:   6    -0.215621135758E+03   -0.26157E+03   -0.21079E+03 32272   0.294E+02    0.383E+01
DAV:   7    -0.237615032863E+03   -0.21994E+02   -0.63598E+02 30512   0.133E+02    0.284E+01
DAV:   8    -0.255657911385E+03   -0.18043E+02   -0.22860E+02 32784   0.976E+01    0.252E+01
DAV:   9    -0.259442647849E+03   -0.37847E+01   -0.28554E+01 31424   0.249E+01    0.205E+01
DAV:  10    -0.261910626773E+03   -0.24680E+01   -0.12431E+01 30632   0.151E+01    0.215E+01
DAV:  11    -0.256644472668E+03    0.52662E+01   -0.38642E+00 32032   0.861E+00    0.197E+01
DAV:  12    -0.254518994787E+03    0.21255E+01   -0.27737E+00 31944   0.631E+00    0.168E+01
DAV:  13    -0.252828244374E+03    0.16908E+01   -0.15756E+00 30728   0.684E+00    0.159E+01
DAV:  14    -0.243127988177E+03    0.97003E+01   -0.22868E+01 31688   0.104E+01    0.119E+01
DAV:  15    -0.242152865764E+03    0.97512E+00   -0.10155E+00 29736   0.569E+00    0.111E+01
DAV:  16    -0.241430885608E+03    0.72198E+00   -0.25871E-01 30648   0.298E+00    0.106E+01
DAV:  17    -0.238696109062E+03    0.27348E+01   -0.79421E-01 30584   0.815E+00    0.710E+00
DAV:  18    -0.239346956173E+03   -0.65085E+00   -0.34556E+00 30232   0.554E+00    0.777E+00
DAV:  19    -0.237457394821E+03    0.18896E+01   -0.54908E+00 29760   0.779E+00    0.445E+00
DAV:  20    -0.237178393330E+03    0.27900E+00   -0.40287E-01 30840   0.451E+00    0.336E+00
DAV:  21    -0.237031220618E+03    0.14717E+00   -0.10576E-01 31120   0.220E+00    0.296E+00
DAV:  22    -0.236830168106E+03    0.20105E+00   -0.77316E-02 30704   0.214E+00    0.245E+00
DAV:  23    -0.236510591663E+03    0.31958E+00   -0.33743E-01 30456   0.450E+00    0.120E+00
DAV:  24    -0.236512785492E+03   -0.21938E-02   -0.94600E-02 29328   0.155E+00    0.973E-01
DAV:  25    -0.236496688228E+03    0.16097E-01   -0.63388E-03 32088   0.713E-01    0.938E-01
DAV:  26    -0.236447075087E+03    0.49613E-01   -0.11462E-02 29120   0.127E+00    0.710E-01
DAV:  27    -0.236398756014E+03    0.48319E-01   -0.38356E-02 29616   0.136E+00    0.537E-01
DAV:  28    -0.236385299640E+03    0.13456E-01   -0.16633E-02 30132   0.683E-01    0.458E-01
DAV:  29    -0.236380398492E+03    0.49011E-02   -0.31909E-03 31400   0.332E-01    0.405E-01
DAV:  30    -0.236370236260E+03    0.10162E-01   -0.43250E-03 30934   0.518E-01    0.332E-01
DAV:  31    -0.236365169976E+03    0.50663E-02   -0.52502E-03 31072   0.507E-01    0.247E-01
DAV:  32    -0.236363123624E+03    0.20464E-02   -0.28053E-03 30688   0.383E-01    0.182E-01
DAV:  33    -0.236361312226E+03    0.18114E-02   -0.18434E-03 31920   0.308E-01    0.137E-01
DAV:  34    -0.236360790181E+03    0.52204E-03   -0.20816E-03 30284   0.302E-01    0.629E-02
DAV:  35    -0.236360641387E+03    0.14879E-03   -0.54512E-04 28936   0.135E-01    0.410E-02
DAV:  36    -0.236360643004E+03   -0.16168E-05   -0.18324E-04 24512   0.937E-02    0.380E-02
DAV:  37    -0.236360625852E+03    0.17152E-04   -0.90882E-05 20344   0.778E-02    0.334E-02
DAV:  38    -0.236360595614E+03    0.30238E-04   -0.65176E-05 22824   0.678E-02    0.218E-02
DAV:  39    -0.236360578935E+03    0.16679E-04   -0.15210E-05 16688   0.411E-02    0.126E-02
DAV:  40    -0.236360579082E+03   -0.14644E-06   -0.55821E-05 23584   0.477E-02
   1 F= -.23636058E+03 E0= -.23635426E+03  d E =-.126411E-01

S6, as DFT relaxed it:
R3m; a 3.020, b 3.020, c 67.871, α 90.0, β 90.0, γ 120.0
Mg 3a 0.000 0.000 0.179
Mg 3a 0.667 0.333 0.233
Mg 3a 0.333 0.667 0.012
Mg 3a 0.000 0.000 0.068
Ti 3a 0.333 0.667 0.274
Ti 3a 0.667 0.333 0.309
Ti 3a 0.333 0.667 0.108
Ti 3a 0.667 0.333 0.143
H 3a 0.333 0.667 0.246
H 3a 0.000 0.000 0.222
H 3a 0.667 0.333 0.194
H 3a 0.667 0.333 0.263
H 3a 0.333 0.667 0.081
H 3a 0.667 0.333 0.056
H 3a 0.000 0.000 0.027
H 3a 0.667 0.333 0.097
N 3a 0.000 0.000 0.292
N 3a 0.333 0.667 0.326
N 3a 0.000 0.000 0.126
N 3a 0.333 0.667 0.160
Mg has 6 or 7 H/N at 1.91–2.17 Å; Ti has 6 or 7 H/N at 1.85–2.13 Å; Ti–Ti contacts of 2.95–3.02 Å.

The relaxation of S6 on the coarser k-mesh, printed by the script:
step   energy/eV  volume/Å³  force/(eV/Å)  pressure/GPa  cycles
   1  -157.56144    179.425        0.2473         0.278      14
   2  -157.55578    176.049          0.24         1.132      12
   3   -157.5685    178.723        0.0129        -0.042      14

VASP's OSZICAR for S6, on the final 13×13×2 k-mesh:
       N       E                     dE             d eps       ncg     rms          rms(c)
DAV:   1    -0.160673142618E+03   -0.16067E+03   -0.22206E+01 24160   0.319E+01    0.111E+01
DAV:   2    -0.215206186317E+03   -0.54533E+02   -0.19342E+02 24288   0.100E+02    0.546E+01
DAV:   3    -0.169998638822E+03    0.45208E+02   -0.27846E+02 24088   0.664E+01    0.238E+01
DAV:   4    -0.158730060112E+03    0.11269E+02   -0.39621E+01 24949   0.497E+01    0.800E+00
DAV:   5    -0.158340785465E+03    0.38927E+00   -0.35393E+00 24248   0.133E+01    0.545E+00
DAV:   6    -0.157967075908E+03    0.37371E+00   -0.88202E-01 25133   0.807E+00    0.349E+00
DAV:   7    -0.157717130262E+03    0.24995E+00   -0.51559E-01 25573   0.711E+00    0.171E+00
DAV:   8    -0.157657239441E+03    0.59891E-01   -0.12878E-01 24512   0.271E+00    0.141E+00
DAV:   9    -0.157613628447E+03    0.43611E-01   -0.39827E-02 25392   0.190E+00    0.928E-01
DAV:  10    -0.157581797314E+03    0.31831E-01   -0.54472E-02 25056   0.140E+00    0.643E-01
DAV:  11    -0.157571472554E+03    0.10325E-01   -0.18995E-02 24896   0.117E+00    0.287E-01
DAV:  12    -0.157571245574E+03    0.22698E-03   -0.64513E-03 25304   0.513E-01    0.170E-01
DAV:  13    -0.157570903974E+03    0.34160E-03   -0.24911E-03 23920   0.432E-01    0.375E-02
DAV:  14    -0.157570940593E+03   -0.36619E-04   -0.57611E-04 24880   0.170E-01    0.182E-02
DAV:  15    -0.157570937758E+03    0.28348E-05   -0.16578E-05 16064   0.605E-02
   1 F= -.15757094E+03 E0= -.15756670E+03  d E =-.846857E-02

S10, as DFT relaxed it:
Pm; a 5.207, b 6.020, c 11.874, α 90.0, β 98.3, γ 90.0
Mg 2c 0.570 0.757 0.692
Mg 1b 0.289 0.500 0.328
Mg 1b 0.077 0.500 0.693
Mg 2c 0.780 0.253 0.325
Mg 1a 0.280 0.000 0.324
Mg 1a 0.020 0.000 0.547
Ti 2c 0.314 0.749 0.917
Ti 2c 0.048 0.750 0.120
Ti 1b 0.815 0.500 0.918
Ti 1b 0.547 0.500 0.119
Ti 1a 0.811 0.000 0.917
Ti 1a 0.548 0.000 0.119
H 2c 0.257 0.758 0.760
H 1b 0.462 0.500 0.854
H 1b 0.381 0.500 0.615
H 2c 0.134 0.776 0.424
H 1b 0.761 0.500 0.759
H 2c 0.959 0.249 0.854
H 2c 0.873 0.258 0.607
H 1b 0.642 0.500 0.414
H 1a 0.457 0.000 0.854
H 1a 0.387 0.000 0.604
H 1a 0.769 0.000 0.760
H 1a 0.685 0.000 0.424
N 1b 0.182 0.500 0.021
N 1b 0.919 0.500 0.223
N 2c 0.681 0.250 0.021
N 2c 0.414 0.249 0.223
N 1a 0.180 0.000 0.019
N 1a 0.913 0.000 0.220
Mg has 4 to 6 H/N at 1.90–2.15 Å; Ti has 6 or 7 H/N at 1.84–2.14 Å; Ti–Ti contacts of 2.93–3.02 Å.

The relaxation of S10 on the coarser k-mesh, printed by the script:
step   energy/eV  volume/Å³  force/(eV/Å)  pressure/GPa  cycles
   1  -315.12268     368.27        0.1811         0.242      12
   2  -315.10172    374.473         0.181        -0.901      14
   3  -315.13129    368.254        0.0276         0.021      12

VASP's OSZICAR for S10, on the final 7×6×3 k-mesh:
       N       E                     dE             d eps       ncg     rms          rms(c)
DAV:   1    -0.315540798615E+03   -0.31554E+03   -0.60756E+00 19352   0.194E+01    0.385E+00
DAV:   2    -0.315392294021E+03    0.14850E+00   -0.22611E+00 21088   0.166E+01    0.359E+00
DAV:   3    -0.315172412556E+03    0.21988E+00   -0.89786E-01 20328   0.109E+01    0.137E+00
DAV:   4    -0.315150799815E+03    0.21613E-01   -0.14331E-01 20776   0.318E+00    0.618E-01
DAV:   5    -0.315151488999E+03   -0.68918E-03   -0.31943E-02 21248   0.177E+00    0.466E-01
DAV:   6    -0.315148214551E+03    0.32744E-02   -0.21244E-02 20568   0.118E+00    0.140E-01
DAV:   7    -0.315148412570E+03   -0.19802E-03   -0.35659E-03 20376   0.463E-01    0.946E-02
DAV:   8    -0.315148384588E+03    0.27982E-04   -0.49172E-04 20544   0.250E-01    0.620E-02
DAV:   9    -0.315148400255E+03   -0.15667E-04   -0.31171E-04 21088   0.151E-01    0.332E-02
DAV:  10    -0.315148386692E+03    0.13563E-04   -0.62749E-05 13544   0.120E-01    0.160E-02
DAV:  11    -0.315148378368E+03    0.83243E-05   -0.13839E-05 11400   0.618E-02
   1 F= -.31514838E+03 E0= -.31514117E+03  d E =-.144114E-01

S14, as DFT relaxed it:
P3m1; a 3.023, b 3.023, c 11.198, α 90.0, β 90.0, γ 120.0
Mg 1b 0.333 0.667 0.128
Mg 1a 0.000 0.000 0.449
Ti 1c 0.667 0.333 0.880
Ti 1b 0.333 0.667 0.668
H 1c 0.667 0.333 0.048
H 1b 0.333 0.667 0.945
H 1a 0.000 0.000 0.197
H 1b 0.333 0.667 0.360
N 1a 0.000 0.000 0.773
N 1c 0.667 0.333 0.563
Mg has 6 or 7 H/N at 1.90–2.16 Å; Ti has 6 or 7 H/N at 1.88–2.12 Å; Ti–Ti contacts of 2.95–3.02 Å.

The relaxation of S14 on the coarser k-mesh, printed by the script:
step  energy/eV  volume/Å³  force/(eV/Å)  pressure/GPa  cycles
   1  -78.77435     89.408        0.2716         0.241       9
   2  -78.77384     87.623         0.256         1.149      10
   3  -78.78016     88.605         0.015         0.011      11

VASP's OSZICAR for S14, on the final 13×13×3 k-mesh:
       N       E                     dE             d eps       ncg     rms          rms(c)
DAV:   1    -0.790585148353E+02   -0.79059E+02   -0.21955E+00  6544   0.229E+01    0.285E+00
DAV:   2    -0.788157825804E+02    0.24273E+00   -0.11516E+00  7744   0.176E+01    0.132E+00
DAV:   3    -0.787928780111E+02    0.22905E-01   -0.23009E-01  6848   0.594E+00    0.730E-01
DAV:   4    -0.787851758351E+02    0.77022E-02   -0.87027E-02  7184   0.316E+00    0.330E-01
DAV:   5    -0.787817257116E+02    0.34501E-02   -0.19350E-02  7280   0.986E-01    0.104E-01
DAV:   6    -0.787819124173E+02   -0.18671E-03   -0.22236E-03  6632   0.343E-01    0.723E-02
DAV:   7    -0.787819478617E+02   -0.35444E-04   -0.33494E-04  7016   0.198E-01    0.308E-02
DAV:   8    -0.787819449075E+02    0.29542E-05   -0.78467E-05  6480   0.796E-02    0.862E-03
DAV:   9    -0.787819471221E+02   -0.22145E-05   -0.10937E-05  4776   0.325E-02
   1 F= -.78781947E+02 E0= -.78779787E+02  d E =-.431973E-02

S95, as DFT relaxed it:
P1; a 5.207, b 5.207, c 12.463, α 89.1, β 78.9, γ 60.3
Mg 0.681 0.633 0.053
Mg 0.039 0.153 0.442
Mg 0.347 0.299 0.053
Mg 0.697 0.812 0.442
Mg 0.018 0.962 0.053
Mg 0.230 0.679 0.267
Ti 0.575 0.533 0.663
Ti 0.795 0.250 0.857
Ti 0.244 0.202 0.663
Ti 0.463 0.915 0.856
Ti 0.911 0.866 0.663
Ti 0.131 0.582 0.857
H 0.660 0.492 0.509
H 0.416 0.816 0.351
H 0.290 0.957 0.150
H 0.943 0.187 0.606
H 0.336 0.168 0.509
H 0.065 0.464 0.351
H 0.991 0.657 0.150
H 0.609 0.853 0.606
H 0.998 0.829 0.512
H 0.859 0.025 0.342
H 0.580 0.366 0.156
H 0.278 0.520 0.601
N 0.186 0.892 0.761
N 0.407 0.606 0.954
N 0.852 0.558 0.761
N 0.069 0.275 0.959
N 0.519 0.225 0.761
N 0.737 0.942 0.959
Mg has 3 to 7 H/N at 1.91–2.13 Å; Ti has 6 or 7 H/N at 1.84–2.15 Å; Ti–Ti contacts of 2.92–3.02 Å.

The relaxation of S95 on the coarser k-mesh, printed by the script:
step   energy/eV  volume/Å³  force/(eV/Å)  pressure/GPa  cycles
   1  -236.01644    285.833        0.2799          0.25      12
   2  -236.02673    286.859        0.0215         0.031      11

VASP's OSZICAR for S95, on the final 8×8×3 k-mesh:
       N       E                     dE             d eps       ncg     rms          rms(c)
DAV:   1    -0.236269478803E+03   -0.23627E+03   -0.42625E+00 32144   0.187E+01    0.286E+00
DAV:   2    -0.236108331118E+03    0.16115E+00   -0.85361E-01 35904   0.130E+01    0.187E+00
DAV:   3    -0.236084041467E+03    0.24290E-01   -0.22091E-01 32680   0.778E+00    0.132E+00
DAV:   4    -0.236052342449E+03    0.31699E-01   -0.46452E-02 35664   0.300E+00    0.532E-01
DAV:   5    -0.236053280438E+03   -0.93799E-03   -0.17754E-02 35048   0.178E+00    0.459E-01
DAV:   6    -0.236049226601E+03    0.40538E-02   -0.13367E-02 34848   0.114E+00    0.146E-01
DAV:   7    -0.236049366140E+03   -0.13954E-03   -0.30780E-03 34000   0.374E-01    0.875E-02
DAV:   8    -0.236049328743E+03    0.37396E-04   -0.61635E-04 35800   0.174E-01    0.409E-02
DAV:   9    -0.236049312691E+03    0.16053E-04   -0.80209E-05 28352   0.110E-01    0.245E-02
DAV:  10    -0.236049308652E+03    0.40393E-05   -0.23398E-05 22824   0.873E-02
   1 F= -.23604931E+03 E0= -.23604385E+03  d E =-.109147E-01

F3, as DFT relaxed it:
R3m; a 3.019, b 3.019, c 67.910, α 90.0, β 90.0, γ 120.0
Mg 3a 0.000 0.000 0.063
Mg 3a 0.667 0.333 0.116
Mg 3a 0.667 0.333 0.224
Mg 3a 0.333 0.667 0.280
Ti 3a 0.000 0.000 0.152
Ti 3a 0.333 0.667 0.022
Ti 3a 0.667 0.333 0.320
Ti 3a 0.333 0.667 0.188
H 3a 0.000 0.000 0.033
H 3a 0.000 0.000 0.102
H 3a 0.333 0.667 0.050
H 3a 0.667 0.333 0.075
H 3a 0.000 0.000 0.309
H 3a 0.667 0.333 0.293
H 3a 0.333 0.667 0.239
H 3a 0.000 0.000 0.269
N 3a 0.333 0.667 0.135
N 3a 0.667 0.333 0.005
N 3a 0.667 0.333 0.170
N 3a 0.000 0.000 0.205
Mg has 6 or 7 H/N at 1.91–2.17 Å; Ti has 6 or 7 H/N at 1.86–2.13 Å; Ti–Ti contacts of 2.95–3.02 Å.

The relaxation of F3 on the coarser k-mesh, printed by the script:
step   energy/eV  volume/Å³  force/(eV/Å)  pressure/GPa  cycles
   1  -157.22414    179.356         0.088         0.324      21
   2  -157.21953    175.977        0.0842         1.156      12
   3  -157.22843    178.713        0.0162         0.012      13

VASP's OSZICAR for F3, on the final 13×13×2 k-mesh:
       N       E                     dE             d eps       ncg     rms          rms(c)
DAV:   1     0.152034457781E+04    0.15203E+04   -0.39264E+04 29595   0.146E+03
DAV:   2     0.910148428083E+02   -0.14293E+04   -0.13127E+04 44496   0.869E+02
DAV:   3    -0.188886995900E+03   -0.27990E+03   -0.26602E+03 49431   0.424E+02
DAV:   4    -0.218699827791E+03   -0.29813E+02   -0.29205E+02 52998   0.175E+02
DAV:   5    -0.220365035273E+03   -0.16652E+01   -0.16352E+01 51864   0.410E+01
DAV:   6    -0.220508796386E+03   -0.14376E+00   -0.14173E+00 53304   0.124E+01    0.316E+01
DAV:   7    -0.163241649831E+03    0.57267E+02   -0.23859E+01 48237   0.594E+01    0.172E+01
DAV:   8    -0.158330491458E+03    0.49112E+01   -0.40563E+01 50631   0.534E+01    0.108E+01
DAV:   9    -0.157933535711E+03    0.39696E+00   -0.63596E+00 49461   0.276E+01    0.732E+00
DAV:  10    -0.158497138011E+03   -0.56360E+00   -0.44901E+00 50394   0.224E+01    0.690E+00
DAV:  11    -0.157442418791E+03    0.10547E+01   -0.15895E+00 47193   0.113E+01    0.310E+00
DAV:  12    -0.157262500700E+03    0.17992E+00   -0.76853E-01 51099   0.714E+00    0.884E-01
DAV:  13    -0.157275501874E+03   -0.13001E-01   -0.19075E-01 52233   0.326E+00    0.937E-01
DAV:  14    -0.157269075779E+03    0.64261E-02   -0.17517E-02 49254   0.163E+00    0.576E-01
DAV:  15    -0.157265622960E+03    0.34528E-02   -0.19790E-02 51576   0.148E+00    0.243E-01
DAV:  16    -0.157265380170E+03    0.24279E-03   -0.37289E-03 47490   0.519E-01    0.135E-01
DAV:  17    -0.157265584361E+03   -0.20419E-03   -0.24880E-03 50001   0.465E-01    0.103E-01
DAV:  18    -0.157265548052E+03    0.36309E-04   -0.44686E-04 49488   0.191E-01    0.586E-02
DAV:  19    -0.157265512152E+03    0.35900E-04   -0.24618E-04 49344   0.153E-01    0.238E-02
DAV:  20    -0.157265511819E+03    0.33295E-06   -0.39770E-05 37041   0.588E-02
   1 F= -.15726551E+03 E0= -.15725764E+03  d E =-.157506E-01  mag=    -0.0011

S114, as DFT relaxed it:
Cm; a 5.218, b 3.013, c 23.505, α 90.0, β 94.2, γ 90.0
Mg 2a 0.531 0.500 0.757
Mg 2a 0.863 0.000 0.252
Mg 2a 0.471 0.000 0.077
Mg 2a 0.590 0.000 0.429
Ti 2a 0.602 0.500 0.972
Ti 2a 0.825 0.500 0.638
Ti 2a 0.399 0.000 0.860
Ti 2a 0.958 0.000 0.535
H 2a 0.502 0.500 0.668
H 2a 0.425 0.000 0.939
H 2a 0.851 0.500 0.717
H 2a 0.576 0.500 0.891
H 2a 0.650 0.500 0.116
H 2a 0.910 0.000 0.390
H 2a 0.516 0.000 0.212
H 2a 0.709 0.500 0.290
N 2a 0.716 0.000 0.810
N 2a 0.642 0.000 0.586
N 2a 0.775 0.500 0.486
N 2a 0.785 0.000 0.019
Mg has 6 or 7 H/N at 1.96–2.21 Å; Ti has 6 or 7 H/N at 1.86–2.12 Å; Ti–Ti contacts of 2.97–3.01 Å.

The relaxation of S114 on the coarser k-mesh, printed by the script:
step   energy/eV  volume/Å³  force/(eV/Å)  pressure/GPa  cycles
   1  -157.29633    184.648        0.3273          0.26      24
   2  -157.28775    188.356         0.332        -0.853      17
   3  -157.30498    184.464        0.0554         0.073      16
   4  -157.30523    184.282        0.0091         0.039      12

VASP's OSZICAR for S114, on the final 13×13×2 k-mesh:
       N       E                     dE             d eps       ncg     rms          rms(c)
DAV:   1     0.153703403785E+04    0.15370E+04   -0.39007E+04 51112   0.146E+03
DAV:   2     0.109277076278E+03   -0.14278E+04   -0.13093E+04 76336   0.897E+02
DAV:   3    -0.184938367611E+03   -0.29422E+03   -0.27957E+03 84840   0.452E+02
DAV:   4    -0.217802372963E+03   -0.32864E+02   -0.32227E+02 90568   0.186E+02
DAV:   5    -0.219806900215E+03   -0.20045E+01   -0.19700E+01 89720   0.442E+01
DAV:   6    -0.219986013553E+03   -0.17911E+00   -0.17683E+00 90704   0.138E+01    0.316E+01
DAV:   7    -0.163136716093E+03    0.56849E+02   -0.23407E+01 81792   0.602E+01    0.176E+01
DAV:   8    -0.158302753886E+03    0.48340E+01   -0.42873E+01 87040   0.567E+01    0.112E+01
DAV:   9    -0.157991925046E+03    0.31083E+00   -0.65506E+00 85620   0.446E+01    0.652E+00
DAV:  10    -0.158467895007E+03   -0.47597E+00   -0.29595E+00 88072   0.128E+01    0.641E+00
DAV:  11    -0.157433362689E+03    0.10345E+01   -0.11292E+00 87584   0.134E+01    0.247E+00
DAV:  12    -0.157338557528E+03    0.94805E-01   -0.96258E-01 89416   0.784E+00    0.129E+00
DAV:  13    -0.157367544605E+03   -0.28987E-01   -0.13293E-01 91528   0.272E+00    0.143E+00
DAV:  14    -0.157342574906E+03    0.24970E-01   -0.16682E-02 84000   0.194E+00    0.890E-01
DAV:  15    -0.157326913036E+03    0.15662E-01   -0.56081E-02 85768   0.239E+00    0.220E-01
DAV:  16    -0.157324923521E+03    0.19895E-02   -0.74699E-03 82936   0.791E-01    0.127E-01
DAV:  17    -0.157323822118E+03    0.11014E-02   -0.25081E-03 87808   0.406E-01    0.931E-02
DAV:  18    -0.157322924622E+03    0.89750E-03   -0.87466E-04 84680   0.311E-01    0.574E-02
DAV:  19    -0.157322774108E+03    0.15051E-03   -0.85947E-04 80000   0.157E-01    0.544E-02
DAV:  20    -0.157322772602E+03    0.15063E-05   -0.30575E-04 80880   0.163E-01    0.424E-02
DAV:  21    -0.157322679113E+03    0.93489E-04   -0.10145E-04 73456   0.110E-01    0.215E-02
DAV:  22    -0.157322677633E+03    0.14801E-05   -0.97672E-05 72032   0.929E-02    0.112E-02
DAV:  23    -0.157322680702E+03   -0.30687E-05   -0.85397E-06 44536   0.408E-02
   1 F= -.15732268E+03 E0= -.15731640E+03  d E =-.125676E-01  mag=    -0.0008

TiH2, as DFT relaxed it:
Fm-3m; a 4.394, b 4.394, c 4.394, α 90.0, β 90.0, γ 90.0
Ti 4a 0.000 0.000 0.000
H 8c 0.250 0.750 0.750
Ti has 8 H at 1.90 Å.

The relaxation of TiH2 on the coarser k-mesh, printed by the script:
step  energy/eV  volume/Å³  force/(eV/Å)  pressure/GPa  cycles
   1  -23.41709     21.428             0        -1.499       7
   2  -23.41822     21.145             0         0.497       9
   3  -23.41817     21.215             0        -0.021      11

VASP's OSZICAR for TiH2, on the final 13×13×13 k-mesh:
       N       E                     dE             d eps       ncg     rms          rms(c)
DAV:   1    -0.234233066358E+02   -0.23423E+02   -0.22369E-01  5952   0.489E+00    0.423E-01
DAV:   2    -0.234226825106E+02    0.62413E-03   -0.28774E-03  6504   0.111E+00    0.182E-01
DAV:   3    -0.234229602812E+02   -0.27777E-03   -0.41502E-04  6048   0.147E-01    0.945E-02
DAV:   4    -0.234231460721E+02   -0.18579E-03   -0.18086E-04  6320   0.104E-01    0.128E-02
DAV:   5    -0.234231499731E+02   -0.39011E-05   -0.49087E-06  6144   0.325E-02    0.471E-03
DAV:   6    -0.234231505760E+02   -0.60283E-06   -0.20060E-07  4328   0.844E-03
   1 F= -.23423151E+02 E0= -.23418426E+02  d E =-.944838E-02

Ti2N, as DFT relaxed it:
P42/mnm; a 4.921, b 4.921, c 3.020, α 90.0, β 90.0, γ 90.0
Ti 4f 0.796 0.204 0.500
N 2a 0.500 0.500 0.500
Ti has 3 N at 2.06–2.07 Å; Ti–Ti contacts of 2.83–3.02 Å.

The relaxation of Ti2N on the coarser k-mesh, printed by the script:
step  energy/eV  volume/Å³  force/(eV/Å)  pressure/GPa  cycles
   1  -86.64996      73.96         0.093          -2.2       8
   2   -86.6575     73.136        0.0045         0.092       9

VASP's OSZICAR for Ti2N, on the final 11×7×7 k-mesh:
       N       E                     dE             d eps       ncg     rms          rms(c)
DAV:   1    -0.867406417070E+02   -0.86741E+02   -0.19920E+00  9144   0.235E+01    0.187E+00
DAV:   2    -0.866591420712E+02    0.81500E-01   -0.35055E-01  9600   0.103E+01    0.493E-01
DAV:   3    -0.866624310369E+02   -0.32890E-02   -0.46797E-02  9768   0.281E+00    0.332E-01
DAV:   4    -0.866634179837E+02   -0.98695E-03   -0.78202E-03 10064   0.103E+00    0.138E-01
DAV:   5    -0.866632284429E+02    0.18954E-03   -0.41833E-03 10160   0.728E-01    0.110E-01
DAV:   6    -0.866631447340E+02    0.83709E-04   -0.87901E-04  9240   0.442E-01    0.118E-02
DAV:   7    -0.866631445698E+02    0.16423E-06   -0.75936E-05  9200   0.119E-01    0.891E-03
DAV:   8    -0.866631440411E+02    0.52862E-06   -0.51921E-06  6680   0.388E-02
   1 F= -.86663144E+02 E0= -.86657754E+02  d E =-.107810E-01

Mg3N2, as DFT relaxed it:
Ia-3; a 9.902, b 9.902, c 9.902, α 90.0, β 90.0, γ 90.0
Mg 48e 0.868 0.598 0.139
N 8a 0.000 0.500 0.000
N 24d 0.219 0.500 0.250
Mg has 4 N at 2.08–2.17 Å.

The relaxation of Mg3N2 on the coarser k-mesh, printed by the script:
step   energy/eV  volume/Å³  force/(eV/Å)  pressure/GPa  cycles
   1  -279.39121    488.769        0.0215        -0.836       8
   2  -279.39866    485.474        0.0044         0.075       8

VASP's OSZICAR for Mg3N2, on the final 4×4×4 k-mesh:
       N       E                     dE             d eps       ncg     rms          rms(c)
DAV:   1    -0.279456447196E+03   -0.27946E+03   -0.58984E+00  2184   0.115E+01    0.147E+00
DAV:   2    -0.279430966726E+03    0.25480E-01   -0.16387E-01  2536   0.148E+00    0.871E-01
DAV:   3    -0.279425000504E+03    0.59662E-02   -0.47079E-02  2416   0.601E-01    0.445E-01
DAV:   4    -0.279426352225E+03   -0.13517E-02   -0.29724E-02  2784   0.834E-01    0.299E-01
DAV:   5    -0.279423330984E+03    0.30212E-02   -0.10610E-02  2792   0.427E-01    0.255E-02
DAV:   6    -0.279423403202E+03   -0.72219E-04   -0.34892E-04  2248   0.711E-02    0.905E-03
DAV:   7    -0.279423410522E+03   -0.73198E-05   -0.98762E-06  1968   0.146E-02
   1 F= -.27942341E+03 E0= -.27942341E+03  d E =-.765548E-13

MgTiN2, as DFT relaxed it:
R-3m; a 3.005, b 3.005, c 14.881, α 90.0, β 90.0, γ 120.0
Mg 3a 0.000 0.000 0.000
Ti 3b 0.333 0.667 0.167
N 6c 0.000 0.000 0.243
Mg has 6 N at 2.19 Å; Ti has 6 N at 2.08 Å; Ti–Ti contacts of 3.00 Å.

The relaxation of MgTiN2 on the coarser k-mesh, printed by the script:
step  energy/eV  volume/Å³  force/(eV/Å)  pressure/GPa  cycles
   1  -43.45621     39.392         0.182        -3.624      10
   2  -43.46393      38.79        0.0152         0.037       8

VASP's OSZICAR for MgTiN2, on the final 9×9×5 k-mesh:
       N       E                     dE             d eps       ncg     rms          rms(c)
DAV:   1    -0.448593823628E+02   -0.44859E+02   -0.91774E+00 11536   0.379E+01    0.681E+00
DAV:   2    -0.437235729744E+02    0.11358E+01   -0.82410E+00 12688   0.307E+01    0.393E+00
DAV:   3    -0.434807036885E+02    0.24287E+00   -0.18565E+00 13008   0.140E+01    0.753E-01
DAV:   4    -0.434675392334E+02    0.13164E-01   -0.86936E-02 12920   0.296E+00    0.279E-01
DAV:   5    -0.434686969110E+02   -0.11577E-02   -0.13296E-02 13056   0.111E+00    0.209E-01
DAV:   6    -0.434677853641E+02    0.91155E-03   -0.49647E-03 12488   0.769E-01    0.345E-02
DAV:   7    -0.434678093517E+02   -0.23988E-04   -0.21250E-04 12560   0.154E-01    0.891E-03
DAV:   8    -0.434678107860E+02   -0.14343E-05   -0.62651E-06 12080   0.236E-02    0.793E-03
DAV:   9    -0.434678091445E+02    0.16415E-05   -0.87814E-06 10952   0.394E-02    0.288E-03
DAV:  10    -0.434678092868E+02   -0.14228E-06   -0.52904E-07  6224   0.109E-02
   1 F= -.43467809E+02 E0= -.43467809E+02  d E =-.320878E-30

Mg2HN, as DFT relaxed it:
I41/amd (origin choice 1); a 4.150, b 4.150, c 9.829, α 90.0, β 90.0, γ 90.0
Mg 8e 0.000 0.000 0.784
H 4b 0.500 0.500 0.000
N 4a 0.000 0.000 0.000
Mg has 3 N at 2.10–2.13 Å.

The relaxation of Mg2HN on the coarser k-mesh, printed by the script:
step  energy/eV  volume/Å³  force/(eV/Å)  pressure/GPa  cycles
   1  -47.09678     85.005        0.0052        -0.143       8
   2  -47.09807     84.633        0.0047         0.029       8

VASP's OSZICAR for Mg2HN, on the final 6×6×5 k-mesh:
       N       E                     dE             d eps       ncg     rms          rms(c)
DAV:   1    -0.471166310743E+02   -0.47117E+02   -0.92505E-01  2648   0.721E+00    0.769E-01
DAV:   2    -0.470995376555E+02    0.17093E-01   -0.72221E-02  4528   0.229E+00    0.385E-01
DAV:   3    -0.470986985849E+02    0.83907E-03   -0.62365E-03  3232   0.490E-01    0.249E-01
DAV:   4    -0.470981086416E+02    0.58994E-03   -0.21122E-03  4088   0.552E-01    0.737E-02
DAV:   5    -0.470980167042E+02    0.91937E-04   -0.33592E-04  4096   0.189E-01    0.177E-02
DAV:   6    -0.470980278807E+02   -0.11176E-04   -0.43261E-05  3776   0.603E-02    0.122E-02
DAV:   7    -0.470980234838E+02    0.43969E-05   -0.70438E-06  3200   0.264E-02    0.288E-03
DAV:   8    -0.470980237180E+02   -0.23426E-06   -0.15057E-06  1832   0.758E-03
   1 F= -.47098024E+02 E0= -.47098024E+02  d E =-.647754E-14

MgHN, as DFT relaxed it:
P6/m; a 11.475, b 11.475, c 3.678, α 90.0, β 90.0, γ 120.0
Mg 6j 0.417 0.134 0.000
Mg 6k 0.645 0.071 0.500
H 6j 0.809 0.057 0.000
H 6k 0.572 0.240 0.500
N 6j 0.730 0.075 0.000
N 6k 0.506 0.138 0.500
Mg has 4 N at 2.07–2.15 Å; H–N contacts of 1.02–1.03 Å.

The relaxation of MgHN on the coarser k-mesh, printed by the script:
step   energy/eV  volume/Å³  force/(eV/Å)  pressure/GPa  cycles
   1  -224.63369    431.685        0.1188        -1.535      12
   2  -224.68428    423.099        0.1122        -0.562      11
   3  -224.69513    419.473        0.0048        -0.053       9

VASP's OSZICAR for MgHN, on the final 6×3×3 k-mesh:
       N       E                     dE             d eps       ncg     rms          rms(c)
DAV:   1    -0.224757204422E+03   -0.22476E+03   -0.39744E+00  2960   0.120E+01    0.133E+00
DAV:   2    -0.224728181933E+03    0.29022E-01   -0.17123E-01  2608   0.152E+00    0.757E-01
DAV:   3    -0.224703218646E+03    0.24963E-01   -0.29488E-02  3064   0.119E+00    0.239E-01
DAV:   4    -0.224701182179E+03    0.20365E-02   -0.18349E-02  3136   0.490E-01    0.174E-01
DAV:   5    -0.224702320223E+03   -0.11380E-02   -0.26529E-03  2864   0.396E-01    0.590E-02
DAV:   6    -0.224703438496E+03   -0.11183E-02   -0.91051E-04  2672   0.136E-01    0.491E-02
DAV:   7    -0.224704760209E+03   -0.13217E-02   -0.61015E-04  2624   0.907E-02    0.270E-02
DAV:   8    -0.224705795930E+03   -0.10357E-02   -0.76020E-04  2392   0.691E-02    0.842E-03
DAV:   9    -0.224706085190E+03   -0.28926E-03   -0.19619E-04  2896   0.374E-02    0.639E-03
DAV:  10    -0.224706124760E+03   -0.39571E-04   -0.29830E-05  2212   0.189E-02    0.253E-03
DAV:  11    -0.224706137048E+03   -0.12287E-04   -0.83192E-06  2512   0.109E-02    0.840E-04
DAV:  12    -0.224706137466E+03   -0.41842E-06   -0.22235E-06  2008   0.640E-03
   1 F= -.22470614E+03 E0= -.22470614E+03  d E =-.984808E-18

Ti6HN5, as DFT relaxed it:
C2/m; a 5.170, b 8.967, c 5.163, α 90.0, β 109.6, γ 90.0
Ti 8j 0.243 0.327 0.746
Ti 4i 0.740 0.000 0.257
H 2a 0.000 0.000 0.000
N 4h 0.000 0.165 0.500
N 4g 0.000 0.335 0.000
N 2d 0.500 0.000 0.500
Ti has 5 N at 2.04–2.13 Å; Ti–Ti contacts of 2.91–2.99 Å.

The relaxation of Ti6HN5 on the coarser k-mesh, printed by the script:
step   energy/eV  volume/Å³  force/(eV/Å)  pressure/GPa  cycles
   1  -159.38469    113.443        0.1965        -2.142      14
   2  -159.39924    112.707        0.0332         0.097      11
   3  -159.39942    112.714        0.0019         0.063      13

VASP's OSZICAR for Ti6HN5, on the final 7×8×8 k-mesh:
       N       E                     dE             d eps       ncg     rms          rms(c)
DAV:   1    -0.159528362453E+03   -0.15953E+03   -0.35057E+00 28264   0.254E+01    0.244E+00
DAV:   2    -0.159414946746E+03    0.11342E+00   -0.78636E-01 31288   0.133E+01    0.124E+00
DAV:   3    -0.159413965824E+03    0.98092E-03   -0.26787E-01 30872   0.812E+00    0.944E-01
DAV:   4    -0.159404488123E+03    0.94777E-02   -0.63951E-02 31072   0.315E+00    0.372E-01
DAV:   5    -0.159407943087E+03   -0.34550E-02   -0.27388E-02 31000   0.155E+00    0.237E-01
DAV:   6    -0.159406808895E+03    0.11342E-02   -0.95105E-03 31400   0.103E+00    0.483E-02
DAV:   7    -0.159407036865E+03   -0.22797E-03   -0.21526E-03 30960   0.378E-01    0.356E-02
DAV:   8    -0.159407057057E+03   -0.20191E-04   -0.51004E-04 30064   0.186E-01    0.552E-03
DAV:   9    -0.159407073385E+03   -0.16329E-04   -0.16373E-04 19752   0.786E-02    0.324E-03
DAV:  10    -0.159407080069E+03   -0.66838E-05   -0.67755E-05 18576   0.496E-02    0.214E-03
DAV:  11    -0.159407082816E+03   -0.27472E-05   -0.29429E-05 18312   0.381E-02
   1 F= -.15940708E+03 E0= -.15939472E+03  d E =-.247352E-01

Ti20H2N17, as DFT relaxed it:
C2/m; a 15.518, b 2.986, c 16.823, α 90.0, β 105.7, γ 90.0
Ti 4i 0.200 0.500 0.923
Ti 4i 0.605 0.500 0.026
Ti 4i 0.000 0.500 0.129
Ti 4i 0.900 0.000 0.222
Ti 4i 0.796 0.500 0.324
Ti 4i 0.004 0.500 0.377
Ti 4i 0.901 0.000 0.476
Ti 4i 0.201 0.500 0.426
Ti 4i 0.900 0.000 0.726
Ti 4i 0.300 0.000 0.825
H 4i 0.899 0.000 0.350
N 4i 0.900 0.000 0.600
N 4i 0.300 0.000 0.699
N 4i 0.200 0.500 0.799
N 4i 0.099 0.000 0.901
N 4i 0.599 0.500 0.149
N 4i 0.000 0.500 0.251
N 4i 0.800 0.500 0.450
N 2d 0.000 0.500 0.500
N 4i 0.301 0.000 0.951
Ti has 4 to 6 N at 2.05–2.13 Å; Ti–Ti contacts of 2.90–3.02 Å.

The relaxation of Ti20H2N17 on the coarser k-mesh, printed by the script:
step   energy/eV  volume/Å³  force/(eV/Å)  pressure/GPa  cycles
   1  -529.37699    379.028        0.4838        -2.805      19
   2  -529.50601    374.766        0.1868         0.233      16
   3   -529.5093    374.966        0.0935         0.144      15
   4  -529.51025    375.196         0.015         0.005      15

VASP's OSZICAR for Ti20H2N17, on the final 11×5×2 k-mesh:
       N       E                     dE             d eps       ncg     rms          rms(c)
DAV:   1    -0.529788029025E+03   -0.52979E+03   -0.10124E+01 38592   0.214E+01    0.359E+00
DAV:   2    -0.530572094008E+03   -0.78406E+00   -0.51128E+00 40760   0.184E+01    0.642E+00
DAV:   3    -0.529573886963E+03    0.99821E+00   -0.60041E+00 41456   0.136E+01    0.227E+00
DAV:   4    -0.529584131968E+03   -0.10245E-01   -0.75761E-01 41568   0.654E+00    0.142E+00
DAV:   5    -0.529568839768E+03    0.15292E-01   -0.19924E-01 41248   0.352E+00    0.638E-01
DAV:   6    -0.529574803568E+03   -0.59638E-02   -0.57193E-02 41216   0.173E+00    0.498E-01
DAV:   7    -0.529576219390E+03   -0.14158E-02   -0.34093E-02 41160   0.133E+00    0.240E-01
DAV:   8    -0.529576243171E+03   -0.23782E-04   -0.12086E-02 41272   0.678E-01    0.120E-01
DAV:   9    -0.529576403353E+03   -0.16018E-03   -0.57930E-03 41520   0.368E-01    0.429E-02
DAV:  10    -0.529576648123E+03   -0.24477E-03   -0.24213E-03 40120   0.201E-01    0.417E-02
DAV:  11    -0.529576722020E+03   -0.73897E-04   -0.10684E-03 29960   0.136E-01    0.197E-02
DAV:  12    -0.529576769610E+03   -0.47590E-04   -0.54726E-04 23384   0.821E-02    0.995E-03
DAV:  13    -0.529576800961E+03   -0.31351E-04   -0.32706E-04 26296   0.661E-02    0.939E-03
DAV:  14    -0.529576813910E+03   -0.12949E-04   -0.15322E-04 21104   0.487E-02    0.588E-03
DAV:  15    -0.529576820916E+03   -0.70056E-05   -0.84823E-05 21032   0.338E-02
   1 F= -.52957682E+03 E0= -.52953327E+03  d E =-.871049E-01

MgTi5N6, as DFT relaxed it:
C2/m; a 5.178, b 8.957, c 5.181, α 90.0, β 109.5, γ 90.0
Mg 2a 0.000 0.000 0.000
Ti 4h 0.500 0.663 0.500
Ti 4g 0.500 0.834 0.000
Ti 2d 0.500 0.000 0.500
N 8j 0.748 0.832 0.746
N 4i 0.749 0.000 0.248
Mg has 6 N at 2.11–2.13 Å; Ti has 6 N at 2.10–2.13 Å; Ti–Ti contacts of 2.92–3.02 Å.

The relaxation of MgTi5N6 on the coarser k-mesh, printed by the script:
step   energy/eV  volume/Å³  force/(eV/Å)  pressure/GPa  cycles
   1   -155.4589    114.637        0.3601        -3.299      13
   2  -155.49103    113.173         0.099         0.145      12
   3  -155.49158    113.216        0.0156         0.089      12

VASP's OSZICAR for MgTi5N6, on the final 8×8×7 k-mesh:
       N       E                     dE             d eps       ncg     rms          rms(c)
DAV:   1    -0.155648628954E+03   -0.15565E+03   -0.36634E+00 28708   0.258E+01    0.270E+00
DAV:   2    -0.155611197619E+03    0.37431E-01   -0.10170E+00 28724   0.176E+01    0.247E+00
DAV:   3    -0.155496952043E+03    0.11425E+00   -0.31028E-01 29916   0.940E+00    0.751E-01
DAV:   4    -0.155500905168E+03   -0.39531E-02   -0.57579E-02 29532   0.316E+00    0.469E-01
DAV:   5    -0.155500733317E+03    0.17185E-03   -0.15273E-02 29276   0.192E+00    0.250E-01
DAV:   6    -0.155501260520E+03   -0.52720E-03   -0.44434E-03 29796   0.831E-01    0.681E-02
DAV:   7    -0.155501397463E+03   -0.13694E-03   -0.12380E-03 29284   0.374E-01    0.311E-02
DAV:   8    -0.155501414220E+03   -0.16758E-04   -0.29561E-04 29628   0.186E-01    0.834E-03
DAV:   9    -0.155501422231E+03   -0.80104E-05   -0.82281E-05 19220   0.730E-02    0.346E-03
DAV:  10    -0.155501424900E+03   -0.26692E-05   -0.28429E-05 17028   0.533E-02
   1 F= -.15550142E+03 E0= -.15549209E+03  d E =-.186647E-01

MgTi3N4, as DFT relaxed it:
Cmmm; a 6.000, b 8.461, c 2.987, α 90.0, β 90.0, γ 90.0
Mg 2a 0.000 0.000 0.000
Ti 2b 0.500 0.000 0.000
Ti 4f 0.250 0.250 0.500
N 4h 0.258 0.000 0.500
N 4i 0.500 0.752 0.000
Mg has 6 N at 2.13–2.15 Å; Ti has 6 N at 2.08–2.12 Å; Ti–Ti contacts of 2.99–3.00 Å.

The relaxation of MgTi3N4 on the coarser k-mesh, printed by the script:
step  energy/eV  volume/Å³  force/(eV/Å)  pressure/GPa  cycles
   1  -99.49431      76.77        0.1824        -3.429       8
   2  -99.50724     75.763        0.0076         0.171      10
   3  -99.50717     75.811        0.0006         0.037      11

VASP's OSZICAR for MgTi3N4, on the final 11×7×7 k-mesh:
       N       E                     dE             d eps       ncg     rms          rms(c)
DAV:   1    -0.999450193233E+02   -0.99945E+02   -0.34956E+00 13872   0.337E+01    0.402E+00
DAV:   2    -0.995741675505E+02    0.37085E+00   -0.21636E+00 14224   0.247E+01    0.204E+00
DAV:   3    -0.995077164061E+02    0.66451E-01   -0.34929E-01 14192   0.113E+01    0.857E-01
DAV:   4    -0.995000955468E+02    0.76209E-02   -0.47892E-02 14352   0.375E+00    0.337E-01
DAV:   5    -0.995014078073E+02   -0.13123E-02   -0.99081E-03 14736   0.103E+00    0.852E-02
DAV:   6    -0.995013036496E+02    0.10416E-03   -0.87323E-04 14576   0.447E-01    0.381E-02
DAV:   7    -0.995013251362E+02   -0.21487E-04   -0.30093E-04 14576   0.171E-01    0.150E-02
DAV:   8    -0.995013218493E+02    0.32869E-05   -0.23692E-05 13096   0.627E-02    0.407E-03
DAV:   9    -0.995013218303E+02    0.18997E-07   -0.17042E-06  9192   0.230E-02
   1 F= -.99501322E+02 E0= -.99494451E+02  d E =-.137419E-01

MgTi4N5, as DFT relaxed it:
Immm; a 2.993, b 4.217, c 14.984, α 90.0, β 90.0, γ 90.0
Mg 2a 0.000 0.000 0.000
Ti 4i 0.500 0.500 0.901
Ti 4i 0.000 0.000 0.799
N 4j 0.000 0.500 0.603
N 4j 0.000 0.500 0.801
N 2d 0.000 0.500 0.000
Mg has 6 N at 2.11–2.15 Å; Ti has 6 N at 2.10–2.12 Å; Ti–Ti contacts of 2.97–3.00 Å.

The relaxation of MgTi4N5 on the coarser k-mesh, printed by the script:
step   energy/eV  volume/Å³  force/(eV/Å)  pressure/GPa  cycles
   1  -127.38799     95.613        0.1778        -2.867      14
   2  -127.40338      94.51        0.0236         0.231      12
   3  -127.40337      94.59         0.003         0.039      13
   4  -127.42813      94.59        0.0888        -0.058      14
   5  -127.42901     94.564        0.0035         0.022      12

VASP's OSZICAR for MgTi4N5, on the final 11×8×5 k-mesh:
       N       E                     dE             d eps       ncg     rms          rms(c)
DAV:   1    -0.127818275575E+03   -0.12782E+03   -0.37098E+00 43199   0.298E+01    0.325E+00
DAV:   2    -0.127687164337E+03    0.13111E+00   -0.20070E+00 43324   0.242E+01    0.370E+00
DAV:   3    -0.127437956819E+03    0.24921E+00   -0.88980E-01 43604   0.148E+01    0.104E+00
DAV:   4    -0.127434640428E+03    0.33164E-02   -0.10478E-01 42804   0.389E+00    0.368E-01
DAV:   5    -0.127436484989E+03   -0.18446E-02   -0.13999E-02 44508   0.144E+00    0.145E-01
DAV:   6    -0.127436841776E+03   -0.35679E-03   -0.19026E-03 44980   0.438E-01    0.545E-02
DAV:   7    -0.127436911453E+03   -0.69677E-04   -0.43919E-04 44380   0.198E-01    0.137E-02
DAV:   8    -0.127436921509E+03   -0.10056E-04   -0.11026E-04 34860   0.764E-02    0.547E-03
DAV:   9    -0.127436924384E+03   -0.28742E-05   -0.32801E-05 25684   0.429E-02    0.247E-03
DAV:  10    -0.127436924954E+03   -0.57030E-06   -0.10919E-05 25636   0.336E-02
   1 F= -.12743692E+03 E0= -.12742901E+03  d E =-.158326E-01

Mg3H3N, as DFT relaxed it:
Pm-3m; a 4.175, b 4.175, c 4.175, α 90.0, β 90.0, γ 90.0
Mg 3d 0.000 0.500 0.000
H 3c 0.500 0.000 0.500
N 1a 0.000 0.000 0.000
Mg has 2 N at 2.09 Å.

The relaxation of Mg3H3N on the coarser k-mesh, printed by the script:
step  energy/eV  volume/Å³  force/(eV/Å)  pressure/GPa  cycles
   1  -35.35772     72.696             0         0.098       7
   2   -35.3578     72.777             0        -0.035       9

VASP's OSZICAR for Mg3H3N, on the final 6×6×6 k-mesh:
       N       E                     dE             d eps       ncg     rms          rms(c)
DAV:   1    -0.353624914112E+02   -0.35362E+02   -0.95719E-01  1488   0.416E+00    0.513E-01
DAV:   2    -0.353614606610E+02    0.10308E-02   -0.25734E-02  1840   0.658E-01    0.316E-01
DAV:   3    -0.353594188603E+02    0.20418E-02   -0.25507E-03  1456   0.196E-01    0.110E-01
DAV:   4    -0.353592732636E+02    0.14560E-03   -0.63422E-04  1632   0.110E-01    0.326E-02
DAV:   5    -0.353592854187E+02   -0.12155E-04   -0.44102E-05  1520   0.225E-02    0.902E-03
DAV:   6    -0.353592855149E+02   -0.96217E-07   -0.12514E-05  1824   0.207E-02
   1 F= -.35359286E+02 E0= -.35359286E+02  d E =-.903507E-14
